# A search for the easiest hydrolysis for F1-1: SmMgScInF11

Its self-consistent runs, the preliminary ones and those for corrections included. Energies and band edges depend on the cutoff and k-points, and different programs and functionals share no zero
| Program | Functional | Cutoff (eV) | Cell | Å³/atom | k-points | Energy (eV) | Pressure (GPa) | Largest force (eV/Å) |
| --- | --- | --- | --- | --- | --- | --- | --- | --- |
| VASP | r2scan+rvv10 (spin) | 500 | Mg2F4 | 10.788 | 20 | −42.61829 |  | 0.0567 |
| VASP | r2scan+rvv10 | 600 | Mg2F4 | 10.663 | 16 | −42.62235 | −0.072 | 0.0026 |
| VASP | r2scan+rvv10 | 600 | Mg2F4 | 10.663 | 63 | −42.62247 | −0.071 | 0.0030 |
| VASP | r2scan+rvv10 (spin, 4f in the core) | 500 | Sm4F12 | 12.897 | 10 | −224.14720 |  | 0.0607 |
| VASP | r2scan+rvv10 (4f in the core) | 600 | Sm4F12 | 12.685 | 9 | −224.14109 | 0.087 | 0.0051 |
| VASP | r2scan+rvv10 (4f in the core) | 600 | Sm4F12 | 12.685 | 24 | −224.14119 | 0.059 | 0.0050 |
| VASP | r2scan+rvv10 (spin) | 500 | Sc1F6In1 | 15.973 | 10 | −81.02735 |  | 0.0714 |
| VASP | r2scan+rvv10 | 600 | Sc1F6In1 | 13.878 | 6 | −81.07541 | 0.000 | 0.0016 |
| VASP | r2scan+rvv10 | 600 | Sc1F6In1 | 13.975 | 6 | −81.07574 | 0.011 | 0.0020 |
| VASP | r2scan+rvv10 | 600 | Sc1F6In1 | 13.975 | 36 | −81.07621 | −0.031 | 0.0010 |
| VASP | r2scan+rvv10 (spin) | 500 | In4F12 | 11.541 | 10 | −167.97081 |  | 0.0857 |
| VASP | r2scan+rvv10 | 600 | In4F12 | 11.228 | 10 | −167.97014 | −0.034 | 0.0046 |
| VASP | r2scan+rvv10 | 600 | In4F12 | 11.228 | 30 | −167.97254 | −0.008 | 0.0065 |
| VASP | r2scan+rvv10 (spin) | 500 | Sc2F6 | 16.344 | 10 | −78.19712 |  | 0.0043 |
| VASP | r2scan+rvv10 | 600 | Sc2F6 | 14.104 | 6 | −78.24207 | −0.110 | 0.0072 |
| VASP | r2scan+rvv10 | 600 | Sc2F6 | 14.142 | 6 | −78.24328 | −0.002 | 0.0001 |
| VASP | r2scan+rvv10 | 600 | Sc2F6 | 14.142 | 32 | −78.24263 | 0.025 | 0.0001 |
| VASP | r2scan+rvv10 (spin) | 500 | In2F6 | 14.579 | 10 | −83.92895 |  | 0.0014 |
| VASP | r2scan+rvv10 | 600 | In2F6 | 13.988 | 6 | −83.92768 | −0.012 | 0.0068 |
| VASP | r2scan+rvv10 | 600 | In2F6 | 13.988 | 28 | −83.92786 | −0.017 | 0.0053 |
| VASP | r2scan+rvv10 | 600 | O1H2 | 650.000 | 1 | −15.06425 | −0.002 | 0.0013 |
| VASP | r2scan+rvv10 | 600 | O1H2 | 650.000 | 1 | −15.06426 | −0.002 | 0.0012 |
| VASP | r2scan+rvv10 | 600 | F1H1 | 975.000 | 1 | −9.02222 | 0.001 | 0.0004 |
| VASP | r2scan+rvv10 (spin) | 500 | In2O2F4H2 | 11.087 | 17 | −95.88196 |  | 0.0620 |
| VASP | r2scan+rvv10 | 600 | In2O2F4H2 | 11.093 | 12 | −95.87470 | −0.015 | 0.0060 |
| VASP | r2scan+rvv10 | 600 | In2O2F4H2 | 11.093 | 48 | −95.87563 | −0.105 | 0.0040 |
| VASP | r2scan+rvv10 (spin) | 500 | Mg2F4 | 10.794 | 15 | −42.63151 |  | 0.0286 |
| VASP | r2scan+rvv10 | 600 | Mg2F4 | 10.663 | 12 | −42.62252 | −0.068 | 0.0003 |
| VASP | r2scan+rvv10 | 600 | Mg2F4 | 10.663 | 42 | −42.62253 | −0.066 | 0.0005 |
